# A comparison of methods: KH2Pb2AuO4 (part 1 of 2)

The nominal charges in KH2Pb2AuO4 are K +1, H +1, Pb +2, Au +1 and O -2.

VASP's OUTCAR for polymorph F2, relaxed in r2SCAN+D3(BJ)
  FREE ENERGIE OF THE ION-ELECTRON SYSTEM (eV)
  ---------------------------------------------------
  free  energy   TOTEN  =      -426.57024150 eV
  energy  without entropy=     -426.57024150  energy(sigma->0) =     -426.57024150
 Edisp (eV)   -1.78269
  in kB      -1.69178    -1.64693    -1.71069     0.00000     0.00000    -0.01186
  external pressure =       -1.68 kB  Pullay stress =        0.00 kB
 VOLUME and BASIS-vectors are now :
 -----------------------------------------------------------------------------
  energy-cutoff  :      600.00
  volume of cell :      322.28
      direct lattice vectors                 reciprocal lattice vectors
     0.000000000 -5.151105854  0.000000000     0.000000000 -0.194133071  0.000000000
    -8.262222093 -0.000000000  0.004370272    -0.121064149 -0.000000000 -0.059238627
     3.706303817  0.000000000 -7.574458443    -0.000069851 -0.000000000 -0.132056819
  length of vectors
     5.151105854  8.262223249  8.432621697     0.194133071  0.134780352  0.132056838

VASP's OUTCAR for polymorph F2, relaxed in r2SCAN+D4
  FREE ENERGIE OF THE ION-ELECTRON SYSTEM (eV)
  ---------------------------------------------------
  free  energy   TOTEN  =      -426.09666885 eV
  energy  without entropy=     -426.09666885  energy(sigma->0) =     -426.09666885
  Edisp (eV):   -1.29073
  in kB      -1.69871    -1.78697    -1.75015     0.00000     0.00000     0.01498
  external pressure =       -1.75 kB  Pullay stress =        0.00 kB
 VOLUME and BASIS-vectors are now :
 -----------------------------------------------------------------------------
  energy-cutoff  :      600.00
  volume of cell :      326.29
      direct lattice vectors                 reciprocal lattice vectors
     0.000000000 -5.162903294  0.000000000    -0.000000000 -0.193689469  0.000000000
    -8.299902870  0.000000000 -0.008611039    -0.120422413 -0.000000000 -0.058723621
     3.711314520 -0.000000000 -7.610658910     0.000136251  0.000000000 -0.131328225
  length of vectors
     5.162903294  8.299907337  8.467348140     0.193689469  0.133977689  0.131328296

VASP's OUTCAR for polymorph F2, relaxed in r2SCAN+rVV10
  FREE ENERGIE OF THE ION-ELECTRON SYSTEM (eV)
  ---------------------------------------------------
  free  energy   TOTEN  =      -419.44808445 eV
  energy  without entropy=     -419.44808445  energy(sigma->0) =     -419.44808445
  in kB      -2.11885    -1.66664    -1.98417     0.01412     0.19344     0.00029
  external pressure =       -1.92 kB  Pullay stress =        0.00 kB
 VOLUME and BASIS-vectors are now :
 -----------------------------------------------------------------------------
  energy-cutoff  :      600.00
  volume of cell :      320.25
      direct lattice vectors                 reciprocal lattice vectors
     5.139496596 -0.001161227 -0.002109975     0.194571550 -0.000028570 -0.000070197
     0.001234863  8.253418744  0.063693758     0.000003495  0.121612730 -0.058416909
     0.003268461  3.640100059  7.577985958     0.000054146 -0.001022176  0.132452165
  length of vectors
     5.139497160  8.253664603  8.406914434     0.194571565  0.134915498  0.132456120

VASP's OUTCAR for polymorph F1, relaxed in r2SCAN+D3(BJ)
  FREE ENERGIE OF THE ION-ELECTRON SYSTEM (eV)
  ---------------------------------------------------
  free  energy   TOTEN  =      -853.14867984 eV
  energy  without entropy=     -853.14867984  energy(sigma->0) =     -853.14867984
 Edisp (eV)   -3.55878
  in kB      -0.78053    -1.15571    -1.22928     0.00000     0.00000    -0.04794
  external pressure =       -1.06 kB  Pullay stress =        0.00 kB
 VOLUME and BASIS-vectors are now :
 -----------------------------------------------------------------------------
  energy-cutoff  :      600.00
  volume of cell :      645.70
      direct lattice vectors                 reciprocal lattice vectors
     0.000000000 -5.146621782  0.000000000     0.000000000 -0.194302213  0.000000000
    -8.288221320  0.000000000  0.002834686    -0.120650709  0.000000000  0.007133322
    -0.894950575  0.000000000-15.136906217    -0.000022594  0.000000000 -0.066062362
  length of vectors
     5.146621782  8.288221804 15.163339552     0.194302213  0.120861399  0.066062366

VASP's OUTCAR for polymorph F1, relaxed in r2SCAN+D4
  FREE ENERGIE OF THE ION-ELECTRON SYSTEM (eV)
  ---------------------------------------------------
  free  energy   TOTEN  =      -852.20295922 eV
  energy  without entropy=     -852.20295922  energy(sigma->0) =     -852.20295922
  Edisp (eV):   -2.57780
  in kB       0.44468     0.18923     0.14509     0.00000     0.00000    -0.18688
  external pressure =        0.26 kB  Pullay stress =        0.00 kB
 VOLUME and BASIS-vectors are now :
 -----------------------------------------------------------------------------
  energy-cutoff  :      600.00
  volume of cell :      653.47
      direct lattice vectors                 reciprocal lattice vectors
    -0.000000000 -5.162450559  0.000000000     0.000000000 -0.193706456  0.000000000
    -8.321960514 -0.000000000 -0.008467873    -0.120171381  0.000000000  0.007261681
    -0.919188254 -0.000000000-15.211370870     0.000066897 -0.000000000 -0.065744337
  length of vectors
     5.162450559  8.321964822 15.239117783     0.193706456  0.120390585  0.065744371

VASP's OUTCAR for polymorph F1, relaxed in r2SCAN+rVV10
  FREE ENERGIE OF THE ION-ELECTRON SYSTEM (eV)
  ---------------------------------------------------
  free  energy   TOTEN  =      -838.90070155 eV
  energy  without entropy=     -838.90070155  energy(sigma->0) =     -838.90070155
  in kB       0.54474     0.10365     0.17481     0.00000     0.00000    -0.33659
  external pressure =        0.27 kB  Pullay stress =        0.00 kB
 VOLUME and BASIS-vectors are now :
 -----------------------------------------------------------------------------
  energy-cutoff  :      600.00
  volume of cell :      640.99
      direct lattice vectors                 reciprocal lattice vectors
     0.000000000 -5.133951863  0.000000000     0.000000000 -0.194781725  0.000000000
    -8.281664434 -0.000000000  0.069984946    -0.120679177  0.000000000  0.008223985
    -1.026789184 -0.000000000-15.067157512    -0.000560539 -0.000000000 -0.066331320
  length of vectors
     5.133951863  8.281960136 15.102103546     0.194781725  0.120959074  0.066333688

VASP's OUTCAR for polymorph F3, relaxed in r2SCAN+D3(BJ)
  FREE ENERGIE OF THE ION-ELECTRON SYSTEM (eV)
  ---------------------------------------------------
  free  energy   TOTEN  =      -853.19816323 eV
  energy  without entropy=     -853.19816323  energy(sigma->0) =     -853.19816323
 Edisp (eV)   -3.56401
  in kB      -2.04292    -2.87742    -2.17506     0.00000     0.00000    -0.24035
  external pressure =       -2.37 kB  Pullay stress =        0.00 kB
 VOLUME and BASIS-vectors are now :
 -----------------------------------------------------------------------------
  energy-cutoff  :      600.00
  volume of cell :      645.07
      direct lattice vectors                 reciprocal lattice vectors
     0.000000000 -4.785200612  0.000000000     0.000000000 -0.208977654  0.000000000
    -8.810945392 -0.000000000 -0.005628658    -0.113492525 -0.000000000 -0.004185923
     0.564283994  0.000000000-15.299375670     0.000041754  0.000000000 -0.065360604
  length of vectors
     4.785200612  8.810947190 15.309778323     0.208977654  0.113569693  0.065360618

VASP's OUTCAR for polymorph F3, relaxed in r2SCAN+D4
  FREE ENERGIE OF THE ION-ELECTRON SYSTEM (eV)
  ---------------------------------------------------
  free  energy   TOTEN  =      -852.25106649 eV
  energy  without entropy=     -852.25106649  energy(sigma->0) =     -852.25106649
  Edisp (eV):   -2.58147
  in kB      -1.41327    -2.20430    -1.87254     0.00000     0.00000    -0.27676
  external pressure =       -1.83 kB  Pullay stress =        0.00 kB
 VOLUME and BASIS-vectors are now :
 -----------------------------------------------------------------------------
  energy-cutoff  :      600.00
  volume of cell :      652.50
      direct lattice vectors                 reciprocal lattice vectors
     0.000000000 -4.791366931  0.000000000     0.000000000 -0.208708708  0.000000000
    -8.871789509  0.000000000  0.009301739    -0.112721405  0.000000000 -0.004362722
     0.594121886  0.000000000-15.350565557    -0.000068304  0.000000000 -0.065146823
  length of vectors
     4.791366931  8.871794385 15.362058577     0.208708708  0.112805800  0.065146859

VASP's OUTCAR for polymorph F3, relaxed in r2SCAN+rVV10
  FREE ENERGIE OF THE ION-ELECTRON SYSTEM (eV)
  ---------------------------------------------------
  free  energy   TOTEN  =      -838.96972708 eV
  energy  without entropy=     -838.96972708  energy(sigma->0) =     -838.96972708
  in kB       0.52068     0.29976     0.57376     0.00000     0.00000     0.02747
  external pressure =        0.46 kB  Pullay stress =        0.00 kB
 VOLUME and BASIS-vectors are now :
 -----------------------------------------------------------------------------
  energy-cutoff  :      600.00
  volume of cell :      639.62
      direct lattice vectors                 reciprocal lattice vectors
     0.000000000 -4.786472471  0.000000000     0.000000000 -0.208922125  0.000000000
    -8.781221645 -0.000000000 -0.035604837    -0.113860140 -0.000000000 -0.004742942
     0.633803693  0.000000000-15.215234475     0.000266442  0.000000000 -0.065712502
  length of vectors
     4.786472471  8.781293828 15.228429573     0.208922125  0.113958883  0.065713042

VASP's OUTCAR for polymorph S127, relaxed in r2SCAN+D3(BJ)
  FREE ENERGIE OF THE ION-ELECTRON SYSTEM (eV)
  ---------------------------------------------------
  free  energy   TOTEN  =      -426.36296148 eV
  energy  without entropy=     -426.36296148  energy(sigma->0) =     -426.36296148
 Edisp (eV)   -1.74087
  in kB      -0.83182    -0.50448    -0.28859     0.07634    -0.01703    -0.04548
  external pressure =       -0.54 kB  Pullay stress =        0.00 kB
 VOLUME and BASIS-vectors are now :
 -----------------------------------------------------------------------------
  energy-cutoff  :      600.00
  volume of cell :      331.58
      direct lattice vectors                 reciprocal lattice vectors
     5.239855083  0.000841457 -0.012890097     0.190891969  0.000000461  0.019104230
     0.000065013  5.604730487 -0.000784859    -0.000028501  0.178420720  0.000061459
    -1.130223781 -0.004070635 11.293344082     0.000217880  0.000012400  0.088569541
  length of vectors
     5.239871005  5.604730543 11.349759598     0.191845551  0.178420733  0.088569810

VASP's OUTCAR for polymorph S127, relaxed in r2SCAN+D4
  FREE ENERGIE OF THE ION-ELECTRON SYSTEM (eV)
  ---------------------------------------------------
  free  energy   TOTEN  =      -425.91981300 eV
  energy  without entropy=     -425.91981300  energy(sigma->0) =     -425.91981300
  Edisp (eV):   -1.27460
  in kB      -0.85271    -0.62828    -0.55461     0.09319     0.00038    -0.07512
  external pressure =       -0.68 kB  Pullay stress =        0.00 kB
 VOLUME and BASIS-vectors are now :
 -----------------------------------------------------------------------------
  energy-cutoff  :      600.00
  volume of cell :      336.47
      direct lattice vectors                 reciprocal lattice vectors
     5.272752887  0.000882167 -0.028229390     0.189759182 -0.000000362  0.019599287
     0.000103450  5.634999163 -0.000897492    -0.000029344  0.177462326  0.000064682
    -1.170304472 -0.004323439 11.330821538     0.000472760  0.000014056  0.088303688
  length of vectors
     5.272828528  5.634999235 11.391099506     0.190768654  0.177462341  0.088304955

VASP's OUTCAR for polymorph S127, relaxed in r2SCAN+rVV10
  FREE ENERGIE OF THE ION-ELECTRON SYSTEM (eV)
  ---------------------------------------------------
  free  energy   TOTEN  =      -419.23645674 eV
  energy  without entropy=     -419.23645674  energy(sigma->0) =     -419.23645674
  in kB      -0.98958    -0.95366    -0.81750    -0.04058     0.00081     0.03170
  external pressure =       -0.92 kB  Pullay stress =        0.00 kB
 VOLUME and BASIS-vectors are now :
 -----------------------------------------------------------------------------
  energy-cutoff  :      600.00
  volume of cell :      329.15
      direct lattice vectors                 reciprocal lattice vectors
     5.215213434 -0.000533216 -0.003690872     0.191733399 -0.000050151 -0.018796357
     0.001405886  5.598142333 -0.000595620     0.000018276  0.178630682  0.000017544
     1.105153216 -0.001220242 11.273186926     0.000062775  0.000009422  0.088699907
  length of vectors
     5.215214767  5.598142542 11.327228637     0.192652542  0.178630684  0.088699930

VASP's OUTCAR for polymorph S25, relaxed in r2SCAN+D3(BJ)
  FREE ENERGIE OF THE ION-ELECTRON SYSTEM (eV)
  ---------------------------------------------------
  free  energy   TOTEN  =      -853.07287029 eV
  energy  without entropy=     -853.07287029  energy(sigma->0) =     -853.07287029
 Edisp (eV)   -3.58846
  in kB      -2.29247    -2.05113    -1.64296    -0.03840     0.00404     0.03629
  external pressure =       -2.00 kB  Pullay stress =        0.00 kB
 VOLUME and BASIS-vectors are now :
 -----------------------------------------------------------------------------
  energy-cutoff  :      600.00
  volume of cell :      640.61
      direct lattice vectors                 reciprocal lattice vectors
     8.639620395  0.010393424  0.011184342     0.115663501  0.064160598  0.003970800
    -4.292805244  7.739108965 -0.006290676    -0.000163453  0.129128270  0.006266247
    -0.070912898 -0.464712296  9.574455849    -0.000135219  0.000009892  0.104444057
  length of vectors
     8.639633886  8.849973107  9.585989305     0.132326849  0.129280326  0.104444145

VASP's OUTCAR for polymorph S25, relaxed in r2SCAN+D4
  FREE ENERGIE OF THE ION-ELECTRON SYSTEM (eV)
  ---------------------------------------------------
  free  energy   TOTEN  =      -852.11301766 eV
  energy  without entropy=     -852.11301766  energy(sigma->0) =     -852.11301766
  Edisp (eV):   -2.59517
  in kB      -1.75755    -1.52549    -1.11077    -0.04082    -0.01027     0.01799
  external pressure =       -1.46 kB  Pullay stress =        0.00 kB
 VOLUME and BASIS-vectors are now :
 -----------------------------------------------------------------------------
  energy-cutoff  :      600.00
  volume of cell :      648.17
      direct lattice vectors                 reciprocal lattice vectors
     8.677129518  0.012186873  0.028395119     0.115143717  0.063752116  0.003737238
    -4.309874240  7.785009081 -0.014948276    -0.000200752  0.128352882  0.006259324
    -0.052268789 -0.467639574  9.587679122    -0.000341326  0.000011307  0.104299219
  length of vectors
     8.677184536  8.898404678  9.599219226     0.131667668  0.128505570  0.104299778

VASP's OUTCAR for polymorph S25, relaxed in r2SCAN+rVV10
  FREE ENERGIE OF THE ION-ELECTRON SYSTEM (eV)
  ---------------------------------------------------
  free  energy   TOTEN  =      -838.85303272 eV
  energy  without entropy=     -838.85303272  energy(sigma->0) =     -838.85303272
  in kB      -2.55495    -2.21255    -1.84818     0.05586     0.03371     0.07381
  external pressure =       -2.21 kB  Pullay stress =        0.00 kB
 VOLUME and BASIS-vectors are now :
 -----------------------------------------------------------------------------
  energy-cutoff  :      600.00
  volume of cell :      636.76
      direct lattice vectors                 reciprocal lattice vectors
     8.615912459  0.032252120 -0.050005591     0.116323734 -0.063992922  0.003423609
     4.261407208  7.745028089 -0.022145608    -0.000520402  0.129383648 -0.006216102
    -0.028764023  0.459293811  9.562275569     0.000607106 -0.000035005  0.104581125
  length of vectors
     8.616117934  8.839996714  9.573342793     0.132808231  0.129533930  0.104582893

VASP's OUTCAR for polymorph S14, relaxed in r2SCAN+D3(BJ)
  FREE ENERGIE OF THE ION-ELECTRON SYSTEM (eV)
  ---------------------------------------------------
  free  energy   TOTEN  =      -853.14856070 eV
  energy  without entropy=     -853.14856070  energy(sigma->0) =     -853.14856070
 Edisp (eV)   -3.56883
  in kB      -0.84666    -0.61621    -0.79974     0.00471    -0.10517    -0.04052
  external pressure =       -0.75 kB  Pullay stress =        0.00 kB
 VOLUME and BASIS-vectors are now :
 -----------------------------------------------------------------------------
  energy-cutoff  :      600.00
  volume of cell :      645.19
      direct lattice vectors                 reciprocal lattice vectors
     5.237108760 -0.000085101 -0.001074313     0.190945525  0.002353589  0.002123837
    -0.101160307  8.208495808 -0.001563620     0.000002126  0.121825162  0.000711985
    -0.165854044 -0.087711393 15.008462263     0.000013668  0.000012861  0.066629304
  length of vectors
     5.237108870  8.209119275 15.009634917     0.190971840  0.121827242  0.066629307

VASP's OUTCAR for polymorph S14, relaxed in r2SCAN+D4
  FREE ENERGIE OF THE ION-ELECTRON SYSTEM (eV)
  ---------------------------------------------------
  free  energy   TOTEN  =      -852.20565242 eV
  energy  without entropy=     -852.20565242  energy(sigma->0) =     -852.20565242
  Edisp (eV):   -2.59008
  in kB      -1.85473    -1.65824    -1.64654     0.01288     0.10046    -0.04458
  external pressure =       -1.72 kB  Pullay stress =        0.00 kB
 VOLUME and BASIS-vectors are now :
 -----------------------------------------------------------------------------
  energy-cutoff  :      600.00
  volume of cell :      652.78
      direct lattice vectors                 reciprocal lattice vectors
     5.256859861  0.000978619 -0.004895568     0.190229298  0.002304225  0.002250219
    -0.099872399  8.238240257  0.007063284    -0.000022054  0.121384379  0.000583149
    -0.177423866 -0.072446478 15.073266562     0.000061794 -0.000056132  0.066343078
  length of vectors
     5.256862231  8.238848640 15.074484819     0.190256560  0.121385782  0.066343130

VASP's OUTCAR for polymorph S14, relaxed in r2SCAN+rVV10
  FREE ENERGIE OF THE ION-ELECTRON SYSTEM (eV)
  ---------------------------------------------------
  free  energy   TOTEN  =      -838.88794879 eV
  energy  without entropy=     -838.88794879  energy(sigma->0) =     -838.88794879
  in kB      -0.88635    -0.74458    -0.83167     0.05366    -0.03261    -0.02525
  external pressure =       -0.82 kB  Pullay stress =        0.00 kB
 VOLUME and BASIS-vectors are now :
 -----------------------------------------------------------------------------
  energy-cutoff  :      600.00
  volume of cell :      641.21
      direct lattice vectors                 reciprocal lattice vectors
     5.226657379 -0.000282221  0.001185168     0.191326534  0.002363489  0.002049245
    -0.101267964  8.201789586 -0.004680189     0.000006411  0.121925123  0.000760110
    -0.159058037 -0.093242678 14.957901862    -0.000015157  0.000037962  0.066854372
  length of vectors
     5.226657521  8.202416078 14.959038130     0.191352105  0.121927493  0.066854384

VASP's OUTCAR for polymorph S80, relaxed in r2SCAN+D3(BJ)
  FREE ENERGIE OF THE ION-ELECTRON SYSTEM (eV)
  ---------------------------------------------------
  free  energy   TOTEN  =     -1279.34005646 eV
  energy  without entropy=    -1279.34005646  energy(sigma->0) =    -1279.34005646
 Edisp (eV)   -5.23859
  in kB      -1.03001    -0.74950    -0.89970    -0.03505    -0.02869    -0.04376
  external pressure =       -0.89 kB  Pullay stress =        0.00 kB
 VOLUME and BASIS-vectors are now :
 -----------------------------------------------------------------------------
  energy-cutoff  :      600.00
  volume of cell :      990.29
      direct lattice vectors                 reciprocal lattice vectors
     5.214980267 -0.000055895 -0.000275097     0.191754798 -0.002239356 -0.008680958
     0.065043626  5.571575498 -0.000496779     0.000001899  0.179482383 -0.000460650
     1.543970819  0.087457745 34.082410686     0.000001548  0.000002598  0.029340571
  length of vectors
     5.214980274  5.571955173 34.117476649     0.191964258  0.179482974  0.029340571

VASP's OUTCAR for polymorph S80, relaxed in r2SCAN+D4
  FREE ENERGIE OF THE ION-ELECTRON SYSTEM (eV)
  ---------------------------------------------------
  free  energy   TOTEN  =     -1277.99339884 eV
  energy  without entropy=    -1277.99339884  energy(sigma->0) =    -1277.99339884
  Edisp (eV):   -3.84222
  in kB      -2.26809    -1.94331    -1.84471     0.06834     0.02247     0.04058
  external pressure =       -2.02 kB  Pullay stress =        0.00 kB
 VOLUME and BASIS-vectors are now :
 -----------------------------------------------------------------------------
  energy-cutoff  :      600.00
  volume of cell :     1001.29
      direct lattice vectors                 reciprocal lattice vectors
     5.240507095 -0.000927095  0.005657055     0.190830432 -0.002197597 -0.008886546
     0.064430322  5.598186246 -0.000820571     0.000032084  0.178628849 -0.000447348
     1.590432114  0.085192555 34.132004790    -0.000031628  0.000004659  0.029299477
  length of vectors
     5.240510230  5.598557063 34.169145191     0.191049873  0.178629412  0.029299495

VASP's OUTCAR for polymorph S80, relaxed in r2SCAN+rVV10
  FREE ENERGIE OF THE ION-ELECTRON SYSTEM (eV)
  ---------------------------------------------------
  free  energy   TOTEN  =     -1257.96959201 eV
  energy  without entropy=    -1257.96959201  energy(sigma->0) =    -1257.96959201
  in kB      -3.34885    -2.85844    -2.38550     0.08020     0.00089     0.09994
  external pressure =       -2.86 kB  Pullay stress =        0.00 kB
 VOLUME and BASIS-vectors are now :
 -----------------------------------------------------------------------------
  energy-cutoff  :      600.00
  volume of cell :      985.48
      direct lattice vectors                 reciprocal lattice vectors
     5.197895964 -0.006928644 -0.032315293     0.192320756 -0.002504094 -0.009882970
     0.072291555  5.560554893 -0.002123621     0.000236407  0.179834890 -0.000532044
     1.752806402  0.098534733 34.084319838     0.000182354  0.000008830  0.029329601
  length of vectors
     5.198001033  5.561025202 34.129501875     0.192590801  0.179835833  0.029330169

VASP's OUTCAR for polymorph S15, relaxed in r2SCAN+D3(BJ)
  FREE ENERGIE OF THE ION-ELECTRON SYSTEM (eV)
  ---------------------------------------------------
  free  energy   TOTEN  =      -853.14308685 eV
  energy  without entropy=     -853.14308685  energy(sigma->0) =     -853.14308685
 Edisp (eV)   -3.57030
  in kB      -0.51319    -0.35704    -0.53179     0.07194    -0.05352    -0.03345
  external pressure =       -0.47 kB  Pullay stress =        0.00 kB
 VOLUME and BASIS-vectors are now :
 -----------------------------------------------------------------------------
  energy-cutoff  :      600.00
  volume of cell :      644.89
      direct lattice vectors                 reciprocal lattice vectors
     5.238057068  0.000624476 -0.005628498     0.190919788  0.001339861  0.008809294
    -0.057437191  8.182535313  0.000276378    -0.000013473  0.122211381  0.001020682
    -0.693400230 -0.125744572 15.046870624     0.000071417 -0.000001744  0.066462278
  length of vectors
     5.238060130  8.182736905 15.063363873     0.191127613  0.122215644  0.066462317

VASP's OUTCAR for polymorph S15, relaxed in r2SCAN+D4
  FREE ENERGIE OF THE ION-ELECTRON SYSTEM (eV)
  ---------------------------------------------------
  free  energy   TOTEN  =      -852.19978934 eV
  energy  without entropy=     -852.19978934  energy(sigma->0) =     -852.19978934
  Edisp (eV):   -2.59596
  in kB      -1.07033    -0.80007    -1.04236     0.03116     0.06549    -0.03100
  external pressure =       -0.97 kB  Pullay stress =        0.00 kB
 VOLUME and BASIS-vectors are now :
 -----------------------------------------------------------------------------
  energy-cutoff  :      600.00
  volume of cell :      651.19
      direct lattice vectors                 reciprocal lattice vectors
     5.251598279  0.001759475 -0.007315846     0.190430095  0.001286774  0.008833622
    -0.055811357  8.208397626  0.007450009    -0.000039547  0.121825361  0.000910832
    -0.700019956 -0.113176160 15.107110036     0.000092238 -0.000059455  0.066197826
  length of vectors
     5.251603669  8.208590744 15.123743267     0.190639214  0.121828773  0.066197917

VASP's OUTCAR for polymorph S15, relaxed in r2SCAN+rVV10
  FREE ENERGIE OF THE ION-ELECTRON SYSTEM (eV)
  ---------------------------------------------------
  free  energy   TOTEN  =      -838.88265987 eV
  energy  without entropy=     -838.88265987  energy(sigma->0) =     -838.88265987
  in kB      -1.06673    -0.80923    -0.88287    -0.03957     0.06436     0.02565
  external pressure =       -0.92 kB  Pullay stress =        0.00 kB
 VOLUME and BASIS-vectors are now :
 -----------------------------------------------------------------------------
  energy-cutoff  :      600.00
  volume of cell :      638.99
      direct lattice vectors                 reciprocal lattice vectors
     5.220147388  0.004003923 -0.015863509     0.191538454 -0.001283080 -0.009214796
     0.051758914  8.172013938 -0.062022171    -0.000093548  0.122370226  0.000102436
     0.720449703 -0.011986443 14.976913387     0.000202490  0.000505399  0.066760096
  length of vectors
     5.220173027  8.172413202 14.994236428     0.191764277  0.122370305  0.066762316

VASP's OUTCAR for polymorph S197, relaxed in r2SCAN+D3(BJ)
  FREE ENERGIE OF THE ION-ELECTRON SYSTEM (eV)
  ---------------------------------------------------
  free  energy   TOTEN  =      -426.32345424 eV
  energy  without entropy=     -426.32345424  energy(sigma->0) =     -426.32345424
 Edisp (eV)   -1.76703
  in kB      -1.71792    -1.42437    -1.51739     0.05368    -0.02378    -0.05580
  external pressure =       -1.55 kB  Pullay stress =        0.00 kB
 VOLUME and BASIS-vectors are now :
 -----------------------------------------------------------------------------
  energy-cutoff  :      600.00
  volume of cell :      326.35
      direct lattice vectors                 reciprocal lattice vectors
     5.213988015  0.004850683 -0.007599087     0.191808269  0.000381867  0.011563094
    -0.011236357  5.704783070 -0.002010114    -0.000158717  0.175292245  0.002992575
    -0.661117900 -0.187925534 10.972811088     0.000132805  0.000032376  0.091142906
  length of vectors
     5.213995809  5.704794490 10.994315625     0.192156871  0.175317860  0.091143008

VASP's OUTCAR for polymorph S197, relaxed in r2SCAN+D4
  FREE ENERGIE OF THE ION-ELECTRON SYSTEM (eV)
  ---------------------------------------------------
  free  energy   TOTEN  =      -425.86894430 eV
  energy  without entropy=     -425.86894430  energy(sigma->0) =     -425.86894430
  Edisp (eV):   -1.29154
  in kB      -0.43414    -0.29199    -0.35652    -0.04711     0.15130     0.05149
  external pressure =       -0.36 kB  Pullay stress =        0.00 kB
 VOLUME and BASIS-vectors are now :
 -----------------------------------------------------------------------------
  energy-cutoff  :      600.00
  volume of cell :      330.60
      direct lattice vectors                 reciprocal lattice vectors
     5.286239766  0.006425185 -0.018142047     0.189211053  0.000328970  0.011967104
    -0.009736481  5.710860528 -0.003046064    -0.000202433  0.175106231  0.003030670
    -0.692446740 -0.190378681 10.953460539     0.000313331  0.000049240  0.091316012
  length of vectors
     5.286274802  5.710869640 10.976977011     0.189589405  0.175132572  0.091316563

VASP's OUTCAR for polymorph S197, relaxed in r2SCAN+rVV10
  FREE ENERGIE OF THE ION-ELECTRON SYSTEM (eV)
  ---------------------------------------------------
  free  energy   TOTEN  =      -419.20279284 eV
  energy  without entropy=     -419.20279284  energy(sigma->0) =     -419.20279284
  in kB      -1.11353    -0.56345    -0.80588    -0.12492    -0.25660     0.14439
  external pressure =       -0.83 kB  Pullay stress =        0.00 kB
 VOLUME and BASIS-vectors are now :
 -----------------------------------------------------------------------------
  energy-cutoff  :      600.00
  volume of cell :      322.98
      direct lattice vectors                 reciprocal lattice vectors
     5.174788559  0.003204229 -0.166319601     0.192683210 -0.000535033 -0.017477445
     0.011368672  5.686662416 -0.048748628    -0.000062674  0.175862526  0.001438072
     0.992474121 -0.089141725 10.944437063     0.002927875  0.000775195  0.091111426
  length of vectors
     5.177461647  5.686882723 10.989706718     0.193474977  0.175868417  0.091161753

VASP's OUTCAR for polymorph S18, relaxed in r2SCAN+D3(BJ)
  FREE ENERGIE OF THE ION-ELECTRON SYSTEM (eV)
  ---------------------------------------------------
  free  energy   TOTEN  =      -853.08767263 eV
  energy  without entropy=     -853.08767263  energy(sigma->0) =     -853.08767263
 Edisp (eV)   -3.56834
  in kB      -1.97534    -1.60575    -1.72063     0.05659     0.08708    -0.00635
  external pressure =       -1.77 kB  Pullay stress =        0.00 kB
 VOLUME and BASIS-vectors are now :
 -----------------------------------------------------------------------------
  energy-cutoff  :      600.00
  volume of cell :      645.35
      direct lattice vectors                 reciprocal lattice vectors
     5.241259471 -0.000605310 -0.005819965     0.190794520  0.003231450  0.000280104
    -0.138759296  8.193121798 -0.004112062     0.000015213  0.122054361  0.001005509
    -0.019966166 -0.123804017 15.028326482     0.000073892  0.000034648  0.066541392
  length of vectors
     5.241262737  8.194297764 15.028849688     0.190822089  0.122058504  0.066541442

VASP's OUTCAR for polymorph S18, relaxed in r2SCAN+D4
  FREE ENERGIE OF THE ION-ELECTRON SYSTEM (eV)
  ---------------------------------------------------
  free  energy   TOTEN  =      -852.14385080 eV
  energy  without entropy=     -852.14385080  energy(sigma->0) =     -852.14385080
  Edisp (eV):   -2.59142
  in kB      -0.69851    -0.44756    -0.43976     0.07749    -0.02758    -0.02936
  external pressure =       -0.53 kB  Pullay stress =        0.00 kB
 VOLUME and BASIS-vectors are now :
 -----------------------------------------------------------------------------
  energy-cutoff  :      600.00
  volume of cell :      652.40
      direct lattice vectors                 reciprocal lattice vectors
     5.259626109 -0.001280321 -0.006558089     0.190128750  0.003246363  0.000302238
    -0.140300429  8.216709055  0.002408418     0.000030754  0.121703486  0.000904874
    -0.022081193 -0.112235040 15.096110272     0.000082591 -0.000018006  0.066242216
  length of vectors
     5.259630353  8.217907136 15.096543632     0.190156703  0.121706854  0.066242270

VASP's OUTCAR for polymorph S18, relaxed in r2SCAN+rVV10
  FREE ENERGIE OF THE ION-ELECTRON SYSTEM (eV)
  ---------------------------------------------------
  free  energy   TOTEN  =      -838.82565727 eV
  energy  without entropy=     -838.82565727  energy(sigma->0) =     -838.82565727
  in kB      -0.06762     0.16227    -0.07168    -0.01753    -0.12866     0.18678
  external pressure =        0.01 kB  Pullay stress =        0.00 kB
 VOLUME and BASIS-vectors are now :
 -----------------------------------------------------------------------------
  energy-cutoff  :      600.00
  volume of cell :      640.17
      direct lattice vectors                 reciprocal lattice vectors
     5.220456509 -0.000145508 -0.003457746     0.191553924 -0.003218453 -0.000173716
     0.137459314  8.183935722 -0.050312364     0.000003535  0.122191738  0.000195069
     0.013186738 -0.023921068 14.983967996     0.000044215  0.000409546  0.066738611
  length of vectors
     5.220457657  8.185244670 14.983992893     0.191581039  0.122191894  0.066739882

VASP's OUTCAR for polymorph S241, relaxed in r2SCAN+D3(BJ)
  FREE ENERGIE OF THE ION-ELECTRON SYSTEM (eV)
  ---------------------------------------------------
  free  energy   TOTEN  =      -852.59428857 eV
  energy  without entropy=     -852.59428857  energy(sigma->0) =     -852.59428857
 Edisp (eV)   -3.56909
  in kB      -1.57385    -1.33337    -2.25738     0.11835    -0.04936    -0.03590
  external pressure =       -1.72 kB  Pullay stress =        0.00 kB
 VOLUME and BASIS-vectors are now :
 -----------------------------------------------------------------------------
  energy-cutoff  :      600.00
  volume of cell :      647.71
      direct lattice vectors                 reciprocal lattice vectors
     7.622917499 -0.004504074 -0.009110005     0.131196708  0.010939905  0.005752720
    -0.639981038  7.679171296 -0.007995477     0.000090145  0.130241389  0.011037042
    -0.407087173 -0.937569768 11.067012390     0.000108062  0.000103100  0.090371332
  length of vectors
     7.622924273  7.705797263 11.114113562     0.131777659  0.130708240  0.090371456

VASP's OUTCAR for polymorph S241, relaxed in r2SCAN+D4
  FREE ENERGIE OF THE ION-ELECTRON SYSTEM (eV)
  ---------------------------------------------------
  free  energy   TOTEN  =      -851.67825214 eV
  energy  without entropy=     -851.67825214  energy(sigma->0) =     -851.67825214
  Edisp (eV):   -2.60670
  in kB      -1.04021    -0.89548    -1.86775     0.12380    -0.10132    -0.12456
  external pressure =       -1.27 kB  Pullay stress =        0.00 kB
 VOLUME and BASIS-vectors are now :
 -----------------------------------------------------------------------------
  energy-cutoff  :      600.00
  volume of cell :      656.74
      direct lattice vectors                 reciprocal lattice vectors
     7.657897054  0.011838968 -0.026381256     0.130588599  0.010593684  0.006044530
    -0.626483073  7.731601196 -0.015649169    -0.000161516  0.129348821  0.011162497
    -0.435814789 -0.957971197 11.094475703     0.000310295  0.000207642  0.090165067
  length of vectors
     7.657951646  7.756957070 11.144282591     0.131156946  0.129829676  0.090165840

VASP's OUTCAR for polymorph S241, relaxed in r2SCAN+rVV10
  FREE ENERGIE OF THE ION-ELECTRON SYSTEM (eV)
  ---------------------------------------------------
  free  energy   TOTEN  =      -838.35628460 eV
  energy  without entropy=     -838.35628460  energy(sigma->0) =     -838.35628460
  in kB      -1.68416    -1.64877    -1.70144     0.04696    -0.06593    -0.04983
  external pressure =       -1.68 kB  Pullay stress =        0.00 kB
 VOLUME and BASIS-vectors are now :
 -----------------------------------------------------------------------------
  energy-cutoff  :      600.00
  volume of cell :      644.04
      direct lattice vectors                 reciprocal lattice vectors
     7.629324969  0.021327027 -0.005949866     0.131046054  0.011245550  0.005506858
    -0.657411492  7.660633395  0.000571716    -0.000356287  0.130506117  0.010938170
    -0.383635955 -0.924430245 11.017118871     0.000070791 -0.000000699  0.090770239
  length of vectors
     7.629357098  7.688790165 11.062488692     0.131642911  0.130964183  0.090770266

VASP's OUTCAR for polymorph S72, relaxed in r2SCAN+D3(BJ)
  FREE ENERGIE OF THE ION-ELECTRON SYSTEM (eV)
  ---------------------------------------------------
  free  energy   TOTEN  =      -426.49411254 eV
  energy  without entropy=     -426.49411254  energy(sigma->0) =     -426.49411254
 Edisp (eV)   -1.77577
  in kB      -1.48287    -1.84598    -1.85393     0.00199    -0.02946    -0.01310
  external pressure =       -1.73 kB  Pullay stress =        0.00 kB
 VOLUME and BASIS-vectors are now :
 -----------------------------------------------------------------------------
  energy-cutoff  :      600.00
  volume of cell :      325.80
      direct lattice vectors                 reciprocal lattice vectors
     4.790251305 -0.003939755 -0.000998298     0.208761418  0.001743986  0.012806375
    -0.047837163  5.632453107  0.012777560     0.000147120  0.177531712  0.005321568
    -0.737702292 -0.361333418 12.074762674     0.000017104 -0.000187721  0.082812790
  length of vectors
     4.790253029  5.632670740 12.102671612     0.209161121  0.177611513  0.082813005

VASP's OUTCAR for polymorph S72, relaxed in r2SCAN+D4
  FREE ENERGIE OF THE ION-ELECTRON SYSTEM (eV)
  ---------------------------------------------------
  free  energy   TOTEN  =      -426.03328757 eV
  energy  without entropy=     -426.03328757  energy(sigma->0) =     -426.03328757
  Edisp (eV):   -1.29791
  in kB      -1.82670    -1.93709    -1.92870    -0.04006     0.05134    -0.02240
  external pressure =       -1.90 kB  Pullay stress =        0.00 kB
 VOLUME and BASIS-vectors are now :
 -----------------------------------------------------------------------------
  energy-cutoff  :      600.00
  volume of cell :      329.65
      direct lattice vectors                 reciprocal lattice vectors
     4.802091390 -0.009304577 -0.000627873     0.208247995  0.001925162  0.012726628
    -0.054247906  5.659813076  0.031505824     0.000342917  0.176661321  0.004714955
    -0.738151229 -0.322233883 12.127239524     0.000009891 -0.000458856  0.082447406
  length of vectors
     4.802100445  5.660160731 12.153955750     0.208645395  0.176724562  0.082448684
